# A comparison of methods: NaB4SbF16 (part 1 of 2)

The nominal charges in NaB4SbF16 are Na +1, B +3, Sb +3 and F -1.

VASP's OUTCAR for polymorph S182, relaxed in r2SCAN+D3(BJ)
  FREE ENERGIE OF THE ION-ELECTRON SYSTEM (eV)
  ---------------------------------------------------
  free  energy   TOTEN  =      -347.52701799 eV
  energy  without entropy=     -347.52701799  energy(sigma->0) =     -347.52701799
 Edisp (eV)   -1.51654
  in kB      -4.47997    -3.84055    -3.97925    -0.01813    -0.04706    -0.08340
  external pressure =       -4.10 kB  Pullay stress =        0.00 kB
 VOLUME and BASIS-vectors are now :
 -----------------------------------------------------------------------------
  energy-cutoff  :      600.00
  volume of cell :      581.64
      direct lattice vectors                 reciprocal lattice vectors
     7.120331901 -0.001708668  0.003375718     0.140441920  0.001147093  0.002628798
    -0.062564275  7.638065244  0.009538340     0.000029766  0.130919103  0.003482166
    -0.197853832 -0.284400923 10.694320910    -0.000044358 -0.000117130  0.093503638
  length of vectors
     7.120332906  7.638327431 10.699931297     0.140471205  0.130965407  0.093503722

VASP's OUTCAR for polymorph S182, relaxed in r2SCAN+D4
  FREE ENERGIE OF THE ION-ELECTRON SYSTEM (eV)
  ---------------------------------------------------
  free  energy   TOTEN  =      -347.50279458 eV
  energy  without entropy=     -347.50279458  energy(sigma->0) =     -347.50279458
  Edisp (eV):   -1.48965
  in kB      -4.49307    -3.78309    -4.00387    -0.01021    -0.03262    -0.08361
  external pressure =       -4.09 kB  Pullay stress =        0.00 kB
 VOLUME and BASIS-vectors are now :
 -----------------------------------------------------------------------------
  energy-cutoff  :      600.00
  volume of cell :      582.88
      direct lattice vectors                 reciprocal lattice vectors
     7.125719139 -0.001466338  0.004036440     0.140335466  0.001141015  0.002614739
    -0.062350285  7.645657810  0.010000825     0.000024947  0.130788854  0.003472978
    -0.197022458 -0.284046749 10.698331151    -0.000052971 -0.000122692  0.093468289
  length of vectors
     7.125720433  7.645918579 10.703914696     0.140364461  0.130834959  0.093468385

VASP's OUTCAR for polymorph S1, relaxed in r2SCAN+D3(BJ)
  FREE ENERGIE OF THE ION-ELECTRON SYSTEM (eV)
  ---------------------------------------------------
  free  energy   TOTEN  =      -347.85739001 eV
  energy  without entropy=     -347.85739001  energy(sigma->0) =     -347.85739001
 Edisp (eV)   -1.63160
  in kB      -4.68426    -4.78747    -4.45374     0.00000    -0.00000     0.03849
  external pressure =       -4.64 kB  Pullay stress =        0.00 kB
 VOLUME and BASIS-vectors are now :
 -----------------------------------------------------------------------------
  energy-cutoff  :      600.00
  volume of cell :      534.74
      direct lattice vectors                 reciprocal lattice vectors
     0.000000000  6.442448592  0.000000000     0.048577221  0.155220486  0.018695993
    -3.103615925  0.000000000  8.064029442     0.000092311 -0.000000000  0.124043012
    10.295839125 -3.221224296 -0.007662025     0.097154441 -0.000000000  0.037391985
  length of vectors
     6.442448592  8.640659851 10.787986279     0.163715258  0.124043046  0.104101614

VASP's OUTCAR for polymorph S1, relaxed in r2SCAN+D4
  FREE ENERGIE OF THE ION-ELECTRON SYSTEM (eV)
  ---------------------------------------------------
  free  energy   TOTEN  =      -347.78994673 eV
  energy  without entropy=     -347.78994673  energy(sigma->0) =     -347.78994673
  Edisp (eV):   -1.56050
  in kB      -4.67186    -4.82292    -4.42938     0.00000    -0.00000     0.03108
  external pressure =       -4.64 kB  Pullay stress =        0.00 kB
 VOLUME and BASIS-vectors are now :
 -----------------------------------------------------------------------------
  energy-cutoff  :      600.00
  volume of cell :      536.08
      direct lattice vectors                 reciprocal lattice vectors
     0.000000000  6.445481841  0.000000000     0.048527457  0.155147439  0.018672504
    -3.106041498  0.000000000  8.072205638     0.000082078 -0.000000000  0.123913461
    10.306072008 -3.222740921 -0.006826563     0.097054915 -0.000000000  0.037345009
  length of vectors
     6.445481841  8.649161674 10.798204753     0.163628556  0.123913488  0.103991856

VASP's OUTCAR for polymorph S59, relaxed in r2SCAN+D3(BJ)
  FREE ENERGIE OF THE ION-ELECTRON SYSTEM (eV)
  ---------------------------------------------------
  free  energy   TOTEN  =      -347.65738708 eV
  energy  without entropy=     -347.65738708  energy(sigma->0) =     -347.65738708
 Edisp (eV)   -1.59573
  in kB      -3.34724    -3.34235    -3.85328     0.00000     0.00000     0.11332
  external pressure =       -3.51 kB  Pullay stress =        0.00 kB
 VOLUME and BASIS-vectors are now :
 -----------------------------------------------------------------------------
  energy-cutoff  :      600.00
  volume of cell :      550.59
      direct lattice vectors                 reciprocal lattice vectors
     6.796984729 -0.000000000  0.003627495     0.147096811 -0.000000000  0.051059824
     0.000000000  8.992803441  0.000000000     0.000000000  0.111200029  0.000000000
    -3.126166917  0.000000000  9.006086416    -0.000059248  0.000000000  0.111015455
  length of vectors
     6.796985697  8.992803441  9.533231987     0.155706704  0.111200029  0.111015471

VASP's OUTCAR for polymorph S59, relaxed in r2SCAN+D4
  FREE ENERGIE OF THE ION-ELECTRON SYSTEM (eV)
  ---------------------------------------------------
  free  energy   TOTEN  =      -347.60875517 eV
  energy  without entropy=     -347.60875517  energy(sigma->0) =     -347.60875517
  Edisp (eV):   -1.54761
  in kB      -4.55903    -4.42710    -4.30787     0.00000     0.00000     0.00186
  external pressure =       -4.43 kB  Pullay stress =        0.00 kB
 VOLUME and BASIS-vectors are now :
 -----------------------------------------------------------------------------
  energy-cutoff  :      600.00
  volume of cell :      551.09
      direct lattice vectors                 reciprocal lattice vectors
     6.818520264  0.000000000  0.008955707     0.146592269  0.000000000  0.051100395
     0.000000000  8.999697164  0.000000000     0.000000000  0.111114850  0.000000000
    -3.129106616  0.000000000  8.976502884    -0.000146253  0.000000000  0.111350976
  length of vectors
     6.818526146  8.999697164  9.506256478     0.155243498  0.111114850  0.111351072

VASP's OUTCAR for polymorph S59, relaxed in r2SCAN+rVV10
  FREE ENERGIE OF THE ION-ELECTRON SYSTEM (eV)
  ---------------------------------------------------
  free  energy   TOTEN  =      -335.92006726 eV
  energy  without entropy=     -335.92006726  energy(sigma->0) =     -335.92006726
  in kB      -3.89766    -3.95386    -3.76596    -0.02356    -0.02942    -0.18645
  external pressure =       -3.87 kB  Pullay stress =        0.00 kB
 VOLUME and BASIS-vectors are now :
 -----------------------------------------------------------------------------
  energy-cutoff  :      600.00
  volume of cell :      537.17
      direct lattice vectors                 reciprocal lattice vectors
     6.773306831  0.002454312 -0.043058172     0.147962386  0.000028209  0.050970786
    -0.002207335  8.937106286  0.001461542    -0.000040383  0.111893027  0.000025330
    -3.063602754 -0.003118962  8.893291572     0.000716388 -0.000018252  0.112691084
  length of vectors
     6.773444136  8.937106678  9.406184484     0.156495653  0.111893037  0.112693363

VASP's OUTCAR for polymorph S173, relaxed in r2SCAN+D3(BJ)
  FREE ENERGIE OF THE ION-ELECTRON SYSTEM (eV)
  ---------------------------------------------------
  free  energy   TOTEN  =      -347.55099045 eV
  energy  without entropy=     -347.55099045  energy(sigma->0) =     -347.55099045
 Edisp (eV)   -1.55989
  in kB      -4.03861    -4.44004    -4.32550     0.00000     0.00000    -0.10726
  external pressure =       -4.27 kB  Pullay stress =        0.00 kB
 VOLUME and BASIS-vectors are now :
 -----------------------------------------------------------------------------
  energy-cutoff  :      600.00
  volume of cell :      562.70
      direct lattice vectors                 reciprocal lattice vectors
    -0.000000000 -6.782478515  0.000000000     0.000000000 -0.147438727  0.000000000
    -7.906756451 -0.000000000  0.025277310    -0.126622935  0.000000000 -0.046551895
     3.862114571  0.000000000-10.505099260    -0.000304679  0.000000000 -0.095303879
  length of vectors
     6.782478515  7.906796855 11.192543921     0.147438727  0.134909031  0.095304366

VASP's OUTCAR for polymorph S173, relaxed in r2SCAN+D4
  FREE ENERGIE OF THE ION-ELECTRON SYSTEM (eV)
  ---------------------------------------------------
  free  energy   TOTEN  =      -347.50247995 eV
  energy  without entropy=     -347.50247995  energy(sigma->0) =     -347.50247995
  Edisp (eV):   -1.50851
  in kB      -3.95385    -4.43106    -4.30239     0.00000     0.00000    -0.13427
  external pressure =       -4.23 kB  Pullay stress =        0.00 kB
 VOLUME and BASIS-vectors are now :
 -----------------------------------------------------------------------------
  energy-cutoff  :      600.00
  volume of cell :      563.94
      direct lattice vectors                 reciprocal lattice vectors
     0.000000000 -6.787130736  0.000000000     0.000000000 -0.147337666  0.000000000
    -7.915171177  0.000000000  0.027070634    -0.126498892  0.000000000 -0.046558973
     3.868584096  0.000000000-10.510790327    -0.000325799  0.000000000 -0.095260237
  length of vectors
     6.787130736  7.915217469 11.200118580     0.147337666  0.134795057  0.095260794

VASP's OUTCAR for polymorph S2, relaxed in r2SCAN+D3(BJ)
  FREE ENERGIE OF THE ION-ELECTRON SYSTEM (eV)
  ---------------------------------------------------
  free  energy   TOTEN  =      -347.81483534 eV
  energy  without entropy=     -347.81483534  energy(sigma->0) =     -347.81483534
 Edisp (eV)   -1.63467
  in kB      -4.89328    -4.57882    -4.82211    -0.04989     0.18330     0.02215
  external pressure =       -4.76 kB  Pullay stress =        0.00 kB
 VOLUME and BASIS-vectors are now :
 -----------------------------------------------------------------------------
  energy-cutoff  :      600.00
  volume of cell :      533.89
      direct lattice vectors                 reciprocal lattice vectors
     6.452421372 -0.002951534  0.000893520     0.154974759  0.003078607  0.052197345
    -0.175716490  8.640878479  0.012064879     0.000046040  0.115660679  0.049583548
    -3.141695533 -4.101237176  9.569636326    -0.000014528 -0.000146106  0.104429793
  length of vectors
     6.452422109  8.642673356 10.875124670     0.163557991  0.125840864  0.104429896

VASP's OUTCAR for polymorph S2, relaxed in r2SCAN+D4
  FREE ENERGIE OF THE ION-ELECTRON SYSTEM (eV)
  ---------------------------------------------------
  free  energy   TOTEN  =      -347.74645187 eV
  energy  without entropy=     -347.74645187  energy(sigma->0) =     -347.74645187
  Edisp (eV):   -1.56285
  in kB      -4.96636    -4.60278    -4.88969    -0.03740     0.21997     0.02481
  external pressure =       -4.82 kB  Pullay stress =        0.00 kB
 VOLUME and BASIS-vectors are now :
 -----------------------------------------------------------------------------
  energy-cutoff  :      600.00
  volume of cell :      535.34
      direct lattice vectors                 reciprocal lattice vectors
     6.455949255 -0.003209817  0.001031914     0.154889082  0.003071208  0.052137700
    -0.176154208  8.650316282  0.013760513     0.000049524  0.115524963  0.049508019
    -3.143046556 -4.103715582  9.578998730    -0.000016757 -0.000166286  0.104318308
  length of vectors
     6.455950136  8.652120633 10.884688323     0.163457640  0.125686369  0.104318442

VASP's OUTCAR for polymorph S2, relaxed in r2SCAN+rVV10
  FREE ENERGIE OF THE ION-ELECTRON SYSTEM (eV)
  ---------------------------------------------------
  free  energy   TOTEN  =      -336.14957673 eV
  energy  without entropy=     -336.14957673  energy(sigma->0) =     -336.14957673
  in kB      -4.19816    -4.19621    -4.17635     0.01668    -0.00703     0.05795
  external pressure =       -4.19 kB  Pullay stress =        0.00 kB
 VOLUME and BASIS-vectors are now :
 -----------------------------------------------------------------------------
  energy-cutoff  :      600.00
  volume of cell :      520.66
      direct lattice vectors                 reciprocal lattice vectors
     6.418887105 -0.003095401 -0.008399799     0.155860425  0.003161777  0.052464006
    -0.166801340  8.544030484 -0.019376849     0.000121806  0.117156344  0.049907834
    -3.118059656 -4.046690209  9.507029147     0.000137957  0.000241577  0.105333404
  length of vectors
     6.418893348  8.545680491 10.792664216     0.164483862  0.127343691  0.105333772

VASP's OUTCAR for polymorph F2, relaxed in r2SCAN+D3(BJ)
  FREE ENERGIE OF THE ION-ELECTRON SYSTEM (eV)
  ---------------------------------------------------
  free  energy   TOTEN  =      -347.67328141 eV
  energy  without entropy=     -347.67328141  energy(sigma->0) =     -347.67328141
 Edisp (eV)   -1.57181
  in kB      -3.51596    -3.04303    -2.88478     0.23031    -0.05337    -0.11214
  external pressure =       -3.15 kB  Pullay stress =        0.00 kB
 VOLUME and BASIS-vectors are now :
 -----------------------------------------------------------------------------
  energy-cutoff  :      600.00
  volume of cell :      556.14
      direct lattice vectors                 reciprocal lattice vectors
     4.764867420  0.015492818 -0.022517205     0.209869801  0.002714557  0.001946681
    -0.123298495  9.542035196 -0.013238731    -0.000272248  0.104816056  0.014507580
    -0.091575335 -1.693581757 12.234268536     0.000385971  0.000118418  0.081756902
  length of vectors
     4.764945811  9.542840953 12.351272478     0.209896383  0.105815640  0.081757899

VASP's OUTCAR for polymorph F2, relaxed in r2SCAN+D4
  FREE ENERGIE OF THE ION-ELECTRON SYSTEM (eV)
  ---------------------------------------------------
  free  energy   TOTEN  =      -347.62533081 eV
  energy  without entropy=     -347.62533081  energy(sigma->0) =     -347.62533081
  Edisp (eV):   -1.51673
  in kB      -4.01987    -3.64734    -3.47176     0.24953    -0.08808    -0.11450
  external pressure =       -3.71 kB  Pullay stress =        0.00 kB
 VOLUME and BASIS-vectors are now :
 -----------------------------------------------------------------------------
  energy-cutoff  :      600.00
  volume of cell :      558.70
      direct lattice vectors                 reciprocal lattice vectors
     4.774149637  0.017064846 -0.027886787     0.209464660  0.002643954  0.002178458
    -0.120430177  9.551140306 -0.012352618    -0.000289745  0.104714607  0.014474716
    -0.106066128 -1.694285837 12.254868387     0.000476359  0.000111566  0.081619771
  length of vectors
     4.774261580  9.551907514 12.371889657     0.209492673  0.105710692  0.081621237

VASP's OUTCAR for polymorph S17, relaxed in r2SCAN+D3(BJ)
  FREE ENERGIE OF THE ION-ELECTRON SYSTEM (eV)
  ---------------------------------------------------
  free  energy   TOTEN  =      -173.84506956 eV
  energy  without entropy=     -173.84506956  energy(sigma->0) =     -173.84506956
 Edisp (eV)   -0.79543
  in kB      -3.31598    -3.39514    -3.44319     0.06993    -0.01564     0.00425
  external pressure =       -3.38 kB  Pullay stress =        0.00 kB
 VOLUME and BASIS-vectors are now :
 -----------------------------------------------------------------------------
  energy-cutoff  :      600.00
  volume of cell :      275.58
      direct lattice vectors                 reciprocal lattice vectors
     5.276627859  0.015372020  0.008928827     0.189201116  0.077749660  0.051625140
    -2.521789866  6.129527379  0.010785147    -0.000557715  0.162828584  0.049261928
    -1.261055047 -2.576483623  8.501938201    -0.000197994 -0.000288210  0.117503530
  length of vectors
     5.276657805  6.628019790  8.972819004     0.210967360  0.170118183  0.117504050

VASP's OUTCAR for polymorph S17, relaxed in r2SCAN+D4
  FREE ENERGIE OF THE ION-ELECTRON SYSTEM (eV)
  ---------------------------------------------------
  free  energy   TOTEN  =      -173.82114656 eV
  energy  without entropy=     -173.82114656  energy(sigma->0) =     -173.82114656
  Edisp (eV):   -0.76992
  in kB      -3.30398    -3.40133    -3.44270     0.06894    -0.01204     0.00505
  external pressure =       -3.38 kB  Pullay stress =        0.00 kB
 VOLUME and BASIS-vectors are now :
 -----------------------------------------------------------------------------
  energy-cutoff  :      600.00
  volume of cell :      276.15
      direct lattice vectors                 reciprocal lattice vectors
     5.280734891  0.016309878  0.009489274     0.189035082  0.077664484  0.051547647
    -2.522672799  6.132251939  0.011939915    -0.000590998  0.162733337  0.049186517
    -1.261602021 -2.576085189  8.507805769    -0.000210013 -0.000315005  0.117412597
  length of vectors
     5.280768604  6.630877352  8.978341359     0.210768105  0.170005299  0.117413207

VASP's OUTCAR for polymorph S17, relaxed in r2SCAN+rVV10
  FREE ENERGIE OF THE ION-ELECTRON SYSTEM (eV)
  ---------------------------------------------------
  free  energy   TOTEN  =      -167.98160866 eV
  energy  without entropy=     -167.98160866  energy(sigma->0) =     -167.98160866
  in kB      -3.42501    -3.35933    -3.24529    -0.11773     0.18288    -0.10340
  external pressure =       -3.34 kB  Pullay stress =        0.00 kB
 VOLUME and BASIS-vectors are now :
 -----------------------------------------------------------------------------
  energy-cutoff  :      600.00
  volume of cell :      268.84
      direct lattice vectors                 reciprocal lattice vectors
     5.231494791 -0.047131915 -0.024232738     0.192085831  0.077573296  0.051164123
    -2.463252888  6.124148052 -0.037416244     0.001706320  0.164272875  0.048864094
    -1.240527122 -2.499910976  8.447599516     0.000558574  0.000950126  0.118740023
  length of vectors
     5.231763220  6.601075982  8.896651055     0.213383107  0.171394833  0.118745138

VASP's OUTCAR for polymorph S81, relaxed in r2SCAN+D3(BJ)
  FREE ENERGIE OF THE ION-ELECTRON SYSTEM (eV)
  ---------------------------------------------------
  free  energy   TOTEN  =      -347.76009564 eV
  energy  without entropy=     -347.76009564  energy(sigma->0) =     -347.76009564
 Edisp (eV)   -1.60046
  in kB      -3.77124    -3.79242    -4.25677     0.26657     0.04767     0.13053
  external pressure =       -3.94 kB  Pullay stress =        0.00 kB
 VOLUME and BASIS-vectors are now :
 -----------------------------------------------------------------------------
  energy-cutoff  :      600.00
  volume of cell :      544.39
      direct lattice vectors                 reciprocal lattice vectors
     7.642547145  0.019182662  0.000278522     0.130977078 -0.051701658 -0.024133977
     3.025582091  7.669102189 -0.009256409    -0.000326473  0.130487442 -0.028763212
     2.523957907  2.055189436  9.294942630    -0.000004250  0.000131496  0.107557466
  length of vectors
     7.642571224  8.244353283  9.848356493     0.142865340  0.133620363  0.107557547

VASP's OUTCAR for polymorph S81, relaxed in r2SCAN+D4
  FREE ENERGIE OF THE ION-ELECTRON SYSTEM (eV)
  ---------------------------------------------------
  free  energy   TOTEN  =      -347.69222491 eV
  energy  without entropy=     -347.69222491  energy(sigma->0) =     -347.69222491
  Edisp (eV):   -1.52944
  in kB      -3.66646    -3.61120    -4.15795     0.29158     0.03615     0.12800
  external pressure =       -3.81 kB  Pullay stress =        0.00 kB
 VOLUME and BASIS-vectors are now :
 -----------------------------------------------------------------------------
  energy-cutoff  :      600.00
  volume of cell :      545.60
      direct lattice vectors                 reciprocal lattice vectors
     7.647262085  0.021160524 -0.000001349     0.130908751 -0.051679395 -0.024126380
     3.029412539  7.678723263 -0.010575898    -0.000360645  0.130332695 -0.028729666
     2.525701773  2.056743401  9.298751594    -0.000000391  0.000148226  0.107508639
  length of vectors
     7.647291361  8.254710360  9.852722673     0.142793358  0.133462112  0.107508741

VASP's OUTCAR for polymorph S81, relaxed in r2SCAN+rVV10
  FREE ENERGIE OF THE ION-ELECTRON SYSTEM (eV)
  ---------------------------------------------------
  free  energy   TOTEN  =      -336.06417523 eV
  energy  without entropy=     -336.06417523  energy(sigma->0) =     -336.06417523
  in kB      -3.74609    -3.90047    -3.78939    -0.12277     0.22336    -0.02279
  external pressure =       -3.81 kB  Pullay stress =        0.00 kB
 VOLUME and BASIS-vectors are now :
 -----------------------------------------------------------------------------
  energy-cutoff  :      600.00
  volume of cell :      533.14
      direct lattice vectors                 reciprocal lattice vectors
     7.593520419 -0.014671642  0.006827537     0.131612745 -0.051963050 -0.024379604
     3.001746733  7.579256255  0.050322951     0.000280447  0.132015391 -0.028223876
     2.497803729  1.976767733  9.271025174    -0.000098447 -0.000678309  0.108034089
  length of vectors
     7.593537662  8.152186285  9.802986377     0.143584256  0.134998997  0.108036264

VASP's OUTCAR for polymorph F1, relaxed in r2SCAN+D3(BJ)
  FREE ENERGIE OF THE ION-ELECTRON SYSTEM (eV)
  ---------------------------------------------------
  free  energy   TOTEN  =      -347.78738636 eV
  energy  without entropy=     -347.78738636  energy(sigma->0) =     -347.78738636
 Edisp (eV)   -1.59457
  in kB      -3.68388    -3.79659    -4.18157    -0.03566     0.02452     0.00174
  external pressure =       -3.89 kB  Pullay stress =        0.00 kB
 VOLUME and BASIS-vectors are now :
 -----------------------------------------------------------------------------
  energy-cutoff  :      600.00
  volume of cell :      544.52
      direct lattice vectors                 reciprocal lattice vectors
     4.728702540 -0.000801313 -0.001628436     0.211473258 -0.046985640  0.019517636
     2.357635124 10.612966789  0.004112129     0.000002542  0.094238902 -0.038990733
    -0.003983727  4.489853821 10.851780667     0.000031733 -0.000042761  0.092168479
  length of vectors
     4.728702889 10.871684522 11.743932342     0.217507534  0.101986509  0.092168494

VASP's OUTCAR for polymorph F1, relaxed in r2SCAN+D4
  FREE ENERGIE OF THE ION-ELECTRON SYSTEM (eV)
  ---------------------------------------------------
  free  energy   TOTEN  =      -347.72104713 eV
  energy  without entropy=     -347.72104713  energy(sigma->0) =     -347.72104713
  Edisp (eV):   -1.52450
  in kB      -3.88984    -4.04491    -4.48093    -0.03624     0.02284     0.00068
  external pressure =       -4.14 kB  Pullay stress =        0.00 kB
 VOLUME and BASIS-vectors are now :
 -----------------------------------------------------------------------------
  energy-cutoff  :      600.00
  volume of cell :      546.04
      direct lattice vectors                 reciprocal lattice vectors
     4.735034241 -0.000825073 -0.001689926     0.211190497 -0.046943861  0.019508554
     2.360740732 10.622152572  0.004041506     0.000002499  0.094157147 -0.038967251
    -0.004148080  4.493699439 10.858192582     0.000032868 -0.000042352  0.092113899
  length of vectors
     4.735034615 10.881325213 11.751327500     0.217222779  0.101901987  0.092113915

VASP's OUTCAR for polymorph S18, relaxed in r2SCAN+D3(BJ)
  FREE ENERGIE OF THE ION-ELECTRON SYSTEM (eV)
  ---------------------------------------------------
  free  energy   TOTEN  =      -173.86572220 eV
  energy  without entropy=     -173.86572220  energy(sigma->0) =     -173.86572220
 Edisp (eV)   -0.81247
  in kB      -3.79800    -3.46968    -3.61582    -0.09122    -0.11286     0.02878
  external pressure =       -3.63 kB  Pullay stress =        0.00 kB
 VOLUME and BASIS-vectors are now :
 -----------------------------------------------------------------------------
  energy-cutoff  :      600.00
  volume of cell :      268.23
      direct lattice vectors                 reciprocal lattice vectors
     6.472528928 -0.012759081  0.006047771     0.154515999 -0.019627940 -0.059478254
     0.853160333  6.780336652 -0.021135821     0.000328035  0.147318482 -0.040274209
     2.562296009  1.663940391  6.107375041    -0.000151873  0.000529262  0.163655986
  length of vectors
     6.472544329  6.833834530  6.828915605     0.166727661  0.152724768  0.163656912

VASP's OUTCAR for polymorph S18, relaxed in r2SCAN+D4
  FREE ENERGIE OF THE ION-ELECTRON SYSTEM (eV)
  ---------------------------------------------------
  free  energy   TOTEN  =      -173.83034781 eV
  energy  without entropy=     -173.83034781  energy(sigma->0) =     -173.83034781
  Edisp (eV):   -0.77508
  in kB      -3.84556    -3.44686    -3.66136    -0.10354    -0.12901     0.04272
  external pressure =       -3.65 kB  Pullay stress =        0.00 kB
 VOLUME and BASIS-vectors are now :
 -----------------------------------------------------------------------------
  energy-cutoff  :      600.00
  volume of cell :      268.91
      direct lattice vectors                 reciprocal lattice vectors
     6.474808124 -0.014439456  0.007373142     0.154468796 -0.019581527 -0.059480644
     0.851716539  6.790879565 -0.023741604     0.000373744  0.147068948 -0.040189505
     2.564010011  1.663438971  6.111010831    -0.000184920  0.000594997  0.163554676
  length of vectors
     6.474828423  6.844123756  6.832688338     0.166679309  0.152461836  0.163555863

VASP's OUTCAR for polymorph S18, relaxed in r2SCAN+rVV10
  FREE ENERGIE OF THE ION-ELECTRON SYSTEM (eV)
  ---------------------------------------------------
  free  energy   TOTEN  =      -168.02604677 eV
  energy  without entropy=     -168.02604677  energy(sigma->0) =     -168.02604677
  in kB      -4.14102    -4.16899    -4.09516    -0.11369     0.08894    -0.12625
  external pressure =       -4.14 kB  Pullay stress =        0.00 kB
 VOLUME and BASIS-vectors are now :
 -----------------------------------------------------------------------------
  energy-cutoff  :      600.00
  volume of cell :      262.53
      direct lattice vectors                 reciprocal lattice vectors
     6.446026959 -0.008370309  0.053987890     0.155072314 -0.063004789 -0.002365031
     2.557383700  6.292657449  0.047294394     0.000567097  0.159008510 -0.043057237
     0.810932774  1.752580987  6.482886185    -0.001295541 -0.000635321  0.154586093
  length of vectors
     6.446258474  6.792642043  6.764389505     0.167399579  0.164736011  0.154592828
